# The removal of one atom for S2: LiAgH2O2

Its self-consistent runs, the preliminary ones and those for corrections included. Energies and band edges depend on the cutoff and k-points, and different programs and functionals share no zero
| Program | Functional | Cutoff (eV) | Cell | Å³/atom | k-points | Energy (eV) | Pressure (GPa) | Largest force (eV/Å) |
| --- | --- | --- | --- | --- | --- | --- | --- | --- |
| VASP | r2scan+rvv10 | 600 | Li3Ag4O8H8 | 10.386 | 10 | −183.23514 | −5.347 | 3.2109 |
| VASP | r2scan+rvv10 (spin) | 600 | Li3Ag4O8H8 | 10.386 | 10 | −183.25581 | −5.290 | 3.2161 |
| VASP | r2scan+rvv10 (spin) | 600 | Li3Ag4O8H8 | 10.386 | 10 | −183.25581 | −5.300 | 3.2161 |
| VASP | r2scan+rvv10 (spin) | 600 | Li3Ag4O8H8 | 9.472 | 10 | −184.12187 | 0.050 | 0.0334 |
| VASP | r2scan+rvv10 (spin) | 600 | Li3Ag4O8H8 | 9.465 | 10 | −184.12175 | −0.045 | 0.0399 |
| VASP | r2scan+rvv10 (spin) | 600 | Li3Ag4O8H8 | 9.482 | 10 | −184.12165 | −0.088 | 0.0276 |
| VASP | r2scan+rvv10 (spin) | 600 | Li3Ag4O8H8 | 9.467 | 10 | −184.12241 | 0.001 | 0.0154 |
| VASP | r2scan+rvv10 (spin) | 600 | Li3Ag4O8H8 | 9.467 | 26 | −184.11340 | −0.131 | 0.0218 |
| VASP | r2scan+rvv10 | 600 | Li4Ag4O8H8 | 9.237 | 8 | −192.62039 | −0.078 | 0.0060 |
| VASP | r2scan+rvv10 | 600 | Li4Ag4O8H8 | 9.237 | 20 | −192.62245 | −0.273 | 0.0063 |
| VASP | r2scan+rvv10 (spin) | 600 | Li4Ag4O8H8 | 9.219 | 10 | −192.62030 | 0.025 | 0.0277 |
| VASP | r2scan+rvv10 (spin) | 600 | Li4Ag4O8H8 | 9.217 | 10 | −192.62014 | 0.023 | 0.0342 |
| VASP | r2scan+rvv10 | 600 | Li4Ag4O8H8 | 9.219 | 26 | −192.62221 | −0.173 | 0.0302 |
